# A search for the whole electrode reaction for F1-2: Sr6Ti3Ge2RuO18

Its self-consistent runs, the preliminary ones and those for corrections included. Energies and band edges depend on the cutoff and k-points, and different programs and functionals share no zero
| Program | Functional | Cutoff (eV) | Cell | Å³/atom | k-points | Energy (eV) | Pressure (GPa) | Largest force (eV/Å) |
| --- | --- | --- | --- | --- | --- | --- | --- | --- |
| VASP | r2scan+rvv10 (spin) | 500 | Sr2Ge1Ti1O6 | 11.342 | 8 | −132.63279 |  | 0.0613 |
| VASP | r2scan+rvv10 | 600 | Sr2Ge1Ti1O6 | 11.366 | 4 | −132.63808 | 0.004 | 0.0018 |
| VASP | r2scan+rvv10 | 600 | Sr2Ge1Ti1O6 | 11.366 | 16 | −132.65443 | −0.019 | 0.0035 |
| VASP | r2scan+rvv10 (spin) | 500 | O24Ru4Sr8Ti4 | 11.975 | 6 | −567.20354 |  | 0.0271 |
| VASP | r2scan+rvv10 (spin) | 600 | O24Ru4Sr8Ti4 | 11.902 | 6 | −567.34636 | −0.055 | 0.0032 |
| VASP | r2scan+rvv10 | 500 | O24Ru4Sr8Ti4 | 11.902 | 9 | −565.90505 |  | 0.0845 |
| VASP | r2scan+rvv10 (spin) | 500 | O24Ru4Sr8Ti4 | 11.902 | 9 | −567.34692 |  | 0.0762 |
| VASP | r2scan+rvv10 (spin) | 500 | O24Ru4Sr8Ti4 | 11.902 | 15 | −566.83254 |  | 0.4038 |
| VASP | r2scan+rvv10 (spin) | 500 | O24Ru4Sr8Ti4 | 11.902 | 9 | −566.64911 |  | 0.1723 |
| VASP | r2scan+rvv10 (spin) | 600 | O24Ru4Sr8Ti4 | 11.900 | 10 | −566.96105 | −0.019 | 0.0050 |
| VASP | r2scan+rvv10 (spin) | 600 | O24Ru4Sr8Ti4 | 11.902 | 20 | −567.44341 | −0.068 | 0.0203 |
| VASP | r2scan+rvv10 (spin) | 600 | O24Ru4Sr8Ti4 | 11.900 | 33 | −566.98760 | 0.004 | 0.1776 |
| VASP | r2scan+rvv10 (spin) | 600 | O24Ru4Sr8Ti4 | 11.901 | 33 | −567.00287 | −0.004 | 0.0032 |
| VASP | r2scan+rvv10 (spin) | 500 | Ti10Ge6 | 16.048 | 9 | −241.96565 |  | 0.0800 |
| VASP | r2scan+rvv10 | 600 | Ti10Ge6 | 15.895 | 9 | −242.15638 | −0.026 | 0.0004 |
| VASP | r2scan+rvv10 (spin) | 500 | Ti10Ge6 | 15.895 | 20 | −241.96829 |  | 0.0521 |
| VASP | r2scan+rvv10 | 500 | Ti10Ge6 | 15.895 | 20 | −241.96063 |  | 0.0532 |
| VASP | r2scan+rvv10 (spin) | 600 | Ti10Ge6 | 15.895 | 30 | −242.15535 | −0.069 | 0.0498 |
| VASP | r2scan+rvv10 (spin) | 600 | Ti10Ge6 | 15.895 | 30 | −242.15535 | −0.070 | 0.0494 |
| VASP | r2scan+rvv10 (spin) | 500 | Li2O1 | 7.961 | 16 | −19.90133 |  | 0.0000 |
| VASP | r2scan+rvv10 | 600 | Li2O1 | 7.968 | 10 | −19.90801 | 0.002 | 0.0000 |
| VASP | r2scan+rvv10 | 600 | Li2O1 | 7.968 | 35 | −19.90823 | 0.003 | 0.0000 |
| VASP | r2scan+rvv10 (spin) | 500 | Sr1O1 | 17.213 | 10 | −31.40362 |  | 0.0000 |
| VASP | r2scan+rvv10 | 600 | Sr1O1 | 16.991 | 10 | −31.40399 | 0.029 | 0.0000 |
| VASP | r2scan+rvv10 | 600 | Sr1O1 | 16.991 | 29 | −31.40436 | 0.030 | 0.0000 |
| VASP | r2scan+rvv10 (spin) | 500 | Ti1Ru1 | 14.461 | 19 | −41.39022 |  | 0.0000 |
| VASP | r2scan+rvv10 | 600 | Ti1Ru1 | 14.312 | 40 | −41.43230 | 0.147 | 0.0000 |
| VASP | r2scan+rvv10 (spin) | 500 | Ti1Ru1 | 14.312 | 60 | −41.41504 |  | 0.0000 |
| VASP | r2scan+rvv10 | 500 | Ti1Ru1 | 14.312 | 60 | −41.41504 |  | 0.0000 |
| VASP | r2scan+rvv10 | 600 | Ti1Ru1 | 14.312 | 140 | −41.43826 | −0.052 | 0.0000 |
| VASP | r2scan+rvv10 (spin) | 500 | Sr12Ge4O4 | 25.893 | 8 | −344.16285 |  | 0.0535 |
| VASP | r2scan+rvv10 | 600 | Sr12Ge4O4 | 25.457 | 8 | −344.19364 | −0.013 | 0.0095 |
| VASP | r2scan+rvv10 | 600 | Sr12Ge4O4 | 25.457 | 12 | −344.23162 | −0.008 | 0.0106 |
